# Phonons of Ca3P2O8 in DFT: Ca3Sc2P4O16

Calculated with VASP (r²SCAN+rVV10) and phonopy.

## The displacements

| Run | Atom | Displacement (Å) | Energy above the undisplaced cell (meV) | Restoring force over displacement (eV/Å²) | Electronic steps |
| --- | --- | --- | --- | --- | --- |
| 1 | O 1 | −0.0076 −0.0044 −0.0180 | 9.04 | 42.653 | 10 |
| 2 | O 2 | −0.0100 0.0173 0.0000 | 8.80 | 37.999 | 10 |
| 3 | O 2 | 0.0100 0.0173 0.0000 | 6.85 | 28.628 | 10 |
| 4 | O 2 | −0.0076 −0.0044 −0.0180 | 2.90 | 9.844 | 10 |
| 5 | O 4 | −0.0100 0.0173 0.0000 | 2.51 | 9.308 | 10 |
| 6 | O 4 | 0.0100 0.0173 0.0000 | 2.39 | 9.024 | 10 |
| 7 | O 4 | −0.0076 −0.0044 −0.0180 | 5.70 | 24.757 | 10 |
| 8 | O 7 | −0.0100 0.0173 0.0000 | 2.56 | 11.088 | 10 |
| 9 | O 7 | 0.0100 0.0173 0.0000 | 7.89 | 36.169 | 10 |
| 10 | O 7 | −0.0076 −0.0044 −0.0180 | 5.02 | 22.887 | 10 |
| 11 | O 11 | −0.0100 0.0173 0.0000 | 6.81 | 29.738 | 10 |
| 12 | O 11 | 0.0100 0.0173 0.0000 | 2.77 | 8.622 | 10 |
| 13 | O 11 | −0.0076 −0.0044 −0.0180 | 3.24 | 14.580 | 10 |
| 14 | O 12 | −0.0100 0.0173 0.0000 | 7.49 | 31.494 | 10 |
| 15 | O 12 | 0.0100 0.0173 0.0000 | 7.41 | 31.757 | 10 |
| 16 | O 12 | −0.0076 −0.0044 −0.0180 | 2.31 | 8.022 | 10 |
| 17 | O 15 | −0.0100 0.0173 0.0000 | 2.45 | 8.617 | 10 |
| 18 | O 15 | 0.0100 0.0173 0.0000 | 2.13 | 6.614 | 10 |
| 19 | O 15 | −0.0076 −0.0044 −0.0180 | 9.56 | 44.673 | 11 |
| 20 | O 18 | −0.0100 0.0173 0.0000 | 2.90 | 8.079 | 10 |
| 21 | O 18 | 0.0100 0.0173 0.0000 | 6.46 | 28.291 | 10 |
| 22 | O 18 | −0.0076 −0.0044 −0.0180 | 6.50 | 27.723 | 10 |
| 23 | O 19 | −0.0100 0.0173 0.0000 | 2.08 | 6.312 | 10 |
| 24 | O 19 | 0.0100 0.0173 0.0000 | 6.15 | 27.393 | 10 |
| 25 | O 19 | −0.0076 −0.0044 −0.0180 | 8.11 | 35.427 | 10 |
| 26 | O 24 | −0.0100 0.0173 0.0000 | 7.88 | 33.409 | 10 |
| 27 | O 24 | 0.0100 0.0173 0.0000 | 7.46 | 31.542 | 10 |
| 28 | O 24 | −0.0076 −0.0044 −0.0180 | 2.13 | 7.500 | 10 |
| 29 | O 25 | −0.0100 0.0173 0.0000 | 5.29 | 23.020 | 10 |
| 30 | O 25 | 0.0100 0.0173 0.0000 | 2.96 | 11.477 | 10 |
| 31 | O 25 | −0.0076 −0.0044 −0.0180 | 3.02 | 12.030 | 10 |
| 32 | O 26 | −0.0100 0.0173 0.0000 | 3.73 | 15.029 | 10 |
| 33 | O 26 | 0.0100 0.0173 0.0000 | 9.21 | 42.413 | 11 |
| 34 | O 26 | −0.0076 −0.0044 −0.0180 | 5.25 | 22.716 | 10 |
| 35 | O 33 | −0.0100 0.0173 0.0000 | 2.25 | 8.164 | 10 |
| 36 | O 33 | 0.0100 0.0173 0.0000 | 2.59 | 9.408 | 10 |
| 37 | O 33 | −0.0076 −0.0044 −0.0180 | 7.63 | 34.393 | 10 |
| 38 | O 34 | −0.0076 −0.0044 −0.0180 | 7.70 | 35.761 | 10 |
| 39 | O 38 | −0.0100 0.0173 0.0000 | 6.08 | 26.941 | 10 |
| 40 | O 38 | 0.0100 0.0173 0.0000 | 2.92 | 8.293 | 10 |
| 41 | O 38 | −0.0076 −0.0044 −0.0180 | 2.32 | 9.219 | 10 |
| 42 | O 39 | −0.0100 0.0173 0.0000 | 8.12 | 35.184 | 10 |
| 43 | O 39 | 0.0100 0.0173 0.0000 | 6.81 | 29.602 | 10 |
| 44 | O 39 | −0.0076 −0.0044 −0.0180 | 3.12 | 10.665 | 10 |
| 45 | O 40 | −0.0100 0.0173 0.0000 | 3.80 | 15.924 | 10 |
| 46 | O 40 | 0.0100 0.0173 0.0000 | 7.89 | 35.957 | 11 |
| 47 | O 40 | −0.0076 −0.0044 −0.0180 | 2.18 | 7.104 | 10 |
| 48 | O 47 | −0.0100 0.0173 0.0000 | 2.24 | 8.235 | 10 |
| 49 | O 47 | 0.0100 0.0173 0.0000 | 2.52 | 8.724 | 10 |
| 50 | O 47 | −0.0076 −0.0044 −0.0180 | 8.56 | 39.201 | 10 |
| 51 | O 48 | −0.0100 0.0173 0.0000 | 8.16 | 39.284 | 10 |
| 52 | O 48 | 0.0100 0.0173 0.0000 | 3.16 | 11.600 | 10 |
| 53 | O 48 | −0.0076 −0.0044 −0.0180 | 2.97 | 10.842 | 10 |
| 54 | O 54 | −0.0100 0.0173 0.0000 | 3.15 | 10.925 | 10 |
| 55 | O 54 | 0.0100 0.0173 0.0000 | 7.56 | 32.686 | 10 |
| 56 | O 54 | −0.0076 −0.0044 −0.0180 | 4.88 | 22.463 | 10 |
| 57 | P 57 | −0.0076 −0.0044 −0.0180 | 14.79 | 70.861 | 10 |
| 58 | P 58 | −0.0100 0.0173 0.0000 | 14.23 | 67.833 | 10 |
| 59 | P 58 | 0.0100 0.0173 0.0000 | 14.44 | 69.501 | 10 |
| 60 | P 58 | −0.0076 −0.0044 −0.0180 | 11.97 | 57.200 | 10 |
| 61 | P 61 | −0.0100 0.0173 0.0000 | 13.98 | 67.669 | 10 |
| 62 | P 61 | 0.0100 0.0173 0.0000 | 13.15 | 62.366 | 11 |
| 63 | P 61 | −0.0076 −0.0044 −0.0180 | 13.41 | 64.079 | 10 |
| 64 | P 64 | −0.0076 −0.0044 −0.0180 | 12.17 | 57.474 | 10 |
| 65 | P 65 | −0.0100 0.0173 0.0000 | 13.57 | 62.782 | 10 |
| 66 | P 65 | 0.0100 0.0173 0.0000 | 14.25 | 66.548 | 10 |
| 67 | P 65 | −0.0076 −0.0044 −0.0180 | 13.50 | 65.207 | 10 |
| 68 | P 68 | −0.0100 0.0173 0.0000 | 14.38 | 68.841 | 10 |
| 69 | P 68 | 0.0100 0.0173 0.0000 | 13.55 | 65.272 | 10 |
| 70 | P 68 | −0.0076 −0.0044 −0.0180 | 14.23 | 68.350 | 10 |
| 71 | Ca 71 | −0.0076 −0.0044 −0.0180 | 3.79 | 15.167 | 10 |
| 72 | Ca 72 | −0.0100 0.0173 0.0000 | 2.08 | 7.717 | 10 |
| 73 | Ca 72 | 0.0100 0.0173 0.0000 | 2.07 | 7.935 | 10 |
| 74 | Ca 72 | −0.0076 −0.0044 −0.0180 | 2.43 | 7.916 | 10 |
| 75 | Ca 75 | −0.0100 0.0173 0.0000 | 1.62 | 5.326 | 10 |
| 76 | Ca 75 | 0.0100 0.0173 0.0000 | 1.46 | 4.282 | 10 |
| 77 | Ca 75 | −0.0076 −0.0044 −0.0180 | 2.48 | 8.582 | 10 |
| 78 | Ca 77 | −0.0100 0.0173 0.0000 | 2.11 | 7.608 | 10 |
| 79 | Ca 77 | 0.0100 0.0173 0.0000 | 2.04 | 6.843 | 11 |
| 80 | Ca 77 | −0.0076 −0.0044 −0.0180 | 2.92 | 10.799 | 10 |
| 81 | Ca 79 | −0.0100 0.0173 0.0000 | 1.97 | 6.607 | 10 |
| 82 | Ca 79 | 0.0100 0.0173 0.0000 | 2.10 | 7.602 | 10 |
| 83 | Ca 79 | −0.0076 −0.0044 −0.0180 | 2.85 | 10.647 | 10 |
| 84 | Ca 83 | −0.0100 0.0173 0.0000 | 2.24 | 7.826 | 10 |
| 85 | Ca 83 | 0.0100 0.0173 0.0000 | 2.03 | 6.750 | 10 |
| 86 | Ca 83 | −0.0076 −0.0044 −0.0180 | 2.26 | 7.531 | 10 |
| 87 | Ca 87 | −0.0100 0.0173 0.0000 | 2.51 | 8.103 | 10 |
| 88 | Ca 87 | 0.0100 0.0173 0.0000 | 2.56 | 8.168 | 10 |
| 89 | Ca 87 | −0.0076 −0.0044 −0.0180 | 2.51 | 9.452 | 10 |
| 90 | Ca 90 | −0.0076 −0.0044 −0.0180 | 3.70 | 15.178 | 10 |
| 91 | Ca 91 | −0.0076 −0.0044 −0.0180 | 1.59 | 4.692 | 10 |
| 92 | O 1 | 0.0076 0.0044 0.0180 | 8.61 | 38.608 | 10 |
| 93 | O 2 | 0.0100 −0.0173 0.0000 | 8.53 | 41.641 | 10 |
| 94 | O 2 | −0.0100 −0.0173 0.0000 | 6.38 | 30.440 | 10 |
| 95 | O 2 | 0.0076 0.0044 0.0180 | 2.48 | 9.991 | 10 |
| 96 | O 4 | 0.0100 −0.0173 0.0000 | 2.57 | 9.039 | 10 |
| 97 | O 4 | −0.0100 −0.0173 0.0000 | 2.67 | 9.238 | 10 |
| 98 | O 4 | 0.0076 0.0044 0.0180 | 5.37 | 23.511 | 10 |
| 99 | O 7 | 0.0100 −0.0173 0.0000 | 3.29 | 11.029 | 10 |
| 100 | O 7 | −0.0100 −0.0173 0.0000 | 8.60 | 39.232 | 10 |
| 101 | O 7 | 0.0076 0.0044 0.0180 | 5.36 | 21.923 | 10 |
| 102 | O 11 | 0.0100 −0.0173 0.0000 | 6.02 | 27.358 | 10 |
| 103 | O 11 | −0.0100 −0.0173 0.0000 | 2.17 | 8.909 | 10 |
| 104 | O 11 | 0.0076 0.0044 0.0180 | 4.04 | 14.696 | 10 |
| 105 | O 12 | 0.0100 −0.0173 0.0000 | 7.08 | 34.348 | 10 |
| 106 | O 12 | −0.0100 −0.0173 0.0000 | 7.22 | 34.302 | 10 |
| 107 | O 12 | 0.0076 0.0044 0.0180 | 2.31 | 7.977 | 10 |
| 108 | O 15 | 0.0100 −0.0173 0.0000 | 2.47 | 8.940 | 10 |
| 109 | O 15 | −0.0100 −0.0173 0.0000 | 1.94 | 6.675 | 10 |
| 110 | O 15 | 0.0076 0.0044 0.0180 | 8.82 | 40.197 | 10 |
| 111 | O 18 | 0.0100 −0.0173 0.0000 | 1.80 | 8.336 | 10 |
| 112 | O 18 | −0.0100 −0.0173 0.0000 | 6.60 | 29.912 | 10 |
| 113 | O 18 | 0.0076 0.0044 0.0180 | 5.80 | 26.694 | 10 |
| 114 | O 19 | 0.0100 −0.0173 0.0000 | 1.86 | 6.270 | 10 |
| 115 | O 19 | −0.0100 −0.0173 0.0000 | 6.60 | 29.237 | 10 |
| 116 | O 19 | 0.0076 0.0044 0.0180 | 7.06 | 33.340 | 10 |
| 117 | O 24 | 0.0100 −0.0173 0.0000 | 7.49 | 36.392 | 10 |
| 118 | O 24 | −0.0100 −0.0173 0.0000 | 7.09 | 34.140 | 10 |
| 119 | O 24 | 0.0076 0.0044 0.0180 | 2.25 | 7.322 | 10 |
| 120 | O 25 | 0.0100 −0.0173 0.0000 | 5.23 | 22.496 | 10 |
| 121 | O 25 | −0.0100 −0.0173 0.0000 | 2.97 | 11.138 | 10 |
| 122 | O 25 | 0.0076 0.0044 0.0180 | 3.20 | 11.995 | 10 |
| 123 | O 26 | 0.0100 −0.0173 0.0000 | 3.71 | 15.084 | 10 |
| 124 | O 26 | −0.0100 −0.0173 0.0000 | 8.32 | 38.217 | 10 |
| 125 | O 26 | 0.0076 0.0044 0.0180 | 5.42 | 23.557 | 10 |
| 126 | O 33 | 0.0100 −0.0173 0.0000 | 2.39 | 7.986 | 10 |
| 127 | O 33 | −0.0100 −0.0173 0.0000 | 2.53 | 9.140 | 10 |
| 128 | O 33 | 0.0076 0.0044 0.0180 | 8.05 | 36.976 | 10 |
| 129 | O 34 | 0.0076 0.0044 0.0180 | 7.34 | 32.374 | 10 |
| 130 | O 38 | 0.0100 −0.0173 0.0000 | 6.43 | 28.500 | 10 |
| 131 | O 38 | −0.0100 −0.0173 0.0000 | 1.86 | 8.509 | 10 |
| 132 | O 38 | 0.0076 0.0044 0.0180 | 2.78 | 9.232 | 10 |
| 133 | O 39 | 0.0100 −0.0173 0.0000 | 6.85 | 32.595 | 10 |
| 134 | O 39 | −0.0100 −0.0173 0.0000 | 6.06 | 27.689 | 10 |
| 135 | O 39 | 0.0076 0.0044 0.0180 | 2.58 | 10.738 | 10 |
| 136 | O 40 | 0.0100 −0.0173 0.0000 | 3.97 | 15.897 | 10 |
| 137 | O 40 | −0.0100 −0.0173 0.0000 | 8.60 | 39.493 | 10 |
| 138 | O 40 | 0.0076 0.0044 0.0180 | 2.09 | 7.178 | 10 |
| 139 | O 47 | 0.0100 −0.0173 0.0000 | 2.50 | 8.347 | 10 |
| 140 | O 47 | −0.0100 −0.0173 0.0000 | 2.45 | 8.995 | 10 |
| 141 | O 47 | 0.0076 0.0044 0.0180 | 9.38 | 43.522 | 10 |
| 142 | O 48 | 0.0100 −0.0173 0.0000 | 8.33 | 36.104 | 10 |
| 143 | O 48 | −0.0100 −0.0173 0.0000 | 2.91 | 11.714 | 10 |
| 144 | O 48 | 0.0076 0.0044 0.0180 | 2.80 | 10.978 | 10 |
| 145 | O 54 | 0.0100 −0.0173 0.0000 | 2.63 | 10.941 | 10 |
| 146 | O 54 | −0.0100 −0.0173 0.0000 | 7.38 | 34.954 | 10 |
| 147 | O 54 | 0.0076 0.0044 0.0180 | 5.34 | 21.547 | 10 |
| 148 | P 57 | 0.0076 0.0044 0.0180 | 15.54 | 73.703 | 10 |
| 149 | P 58 | 0.0100 −0.0173 0.0000 | 14.09 | 66.732 | 10 |
| 150 | P 58 | −0.0100 −0.0173 0.0000 | 14.77 | 69.560 | 10 |
| 151 | P 58 | 0.0076 0.0044 0.0180 | 12.05 | 55.885 | 10 |
| 152 | P 61 | 0.0100 −0.0173 0.0000 | 14.40 | 67.175 | 10 |
| 153 | P 61 | −0.0100 −0.0173 0.0000 | 13.11 | 61.901 | 10 |
| 154 | P 61 | 0.0076 0.0044 0.0180 | 14.43 | 68.076 | 11 |
| 155 | P 64 | 0.0076 0.0044 0.0180 | 12.72 | 59.869 | 10 |
| 156 | P 65 | 0.0100 −0.0173 0.0000 | 13.30 | 64.552 | 10 |
| 157 | P 65 | −0.0100 −0.0173 0.0000 | 13.70 | 66.142 | 10 |
| 158 | P 65 | 0.0076 0.0044 0.0180 | 13.89 | 64.723 | 10 |
| 159 | P 68 | 0.0100 −0.0173 0.0000 | 14.20 | 67.002 | 10 |
| 160 | P 68 | −0.0100 −0.0173 0.0000 | 13.94 | 65.100 | 10 |
| 161 | P 68 | 0.0076 0.0044 0.0180 | 13.77 | 64.619 | 11 |
| 162 | Ca 71 | 0.0076 0.0044 0.0180 | 3.70 | 15.250 | 10 |
| 163 | Ca 72 | 0.0100 −0.0173 0.0000 | 2.45 | 7.880 | 10 |
| 164 | Ca 72 | −0.0100 −0.0173 0.0000 | 2.48 | 7.797 | 10 |
| 165 | Ca 72 | 0.0076 0.0044 0.0180 | 2.20 | 8.170 | 10 |
| 166 | Ca 75 | 0.0100 −0.0173 0.0000 | 1.90 | 5.235 | 10 |
| 167 | Ca 75 | −0.0100 −0.0173 0.0000 | 1.69 | 4.437 | 10 |
| 168 | Ca 75 | 0.0076 0.0044 0.0180 | 2.39 | 8.745 | 10 |
| 169 | Ca 77 | 0.0100 −0.0173 0.0000 | 2.32 | 7.483 | 10 |
| 170 | Ca 77 | −0.0100 −0.0173 0.0000 | 2.14 | 6.997 | 10 |
| 171 | Ca 77 | 0.0076 0.0044 0.0180 | 2.81 | 10.827 | 10 |
| 172 | Ca 79 | 0.0100 −0.0173 0.0000 | 2.06 | 6.448 | 10 |
| 173 | Ca 79 | −0.0100 −0.0173 0.0000 | 2.36 | 7.654 | 10 |
| 174 | Ca 79 | 0.0076 0.0044 0.0180 | 2.80 | 10.550 | 10 |
| 175 | Ca 83 | 0.0100 −0.0173 0.0000 | 2.30 | 7.830 | 10 |
| 176 | Ca 83 | −0.0100 −0.0173 0.0000 | 2.03 | 6.541 | 10 |
| 177 | Ca 83 | 0.0076 0.0044 0.0180 | 2.15 | 7.445 | 10 |
| 178 | Ca 87 | 0.0100 −0.0173 0.0000 | 2.16 | 8.212 | 11 |
| 179 | Ca 87 | −0.0100 −0.0173 0.0000 | 2.09 | 8.023 | 10 |
| 180 | Ca 87 | 0.0076 0.0044 0.0180 | 2.70 | 9.527 | 10 |
| 181 | Ca 90 | 0.0076 0.0044 0.0180 | 3.78 | 15.183 | 11 |
| 182 | Ca 91 | 0.0076 0.0044 0.0180 | 1.74 | 4.879 | 10 |

## The run that the report quotes

```
DAV:   4    -0.982531045026E+03    0.55283E-02   -0.17755E-02  1448   0.537E-01    0.150E+00
DAV:   5    -0.982524366608E+03    0.66784E-02   -0.33054E-02  1256   0.454E-01    0.423E-01
DAV:   6    -0.982524981243E+03   -0.61464E-03   -0.52799E-03  1224   0.313E-01    0.171E-01
DAV:   7    -0.982525010806E+03   -0.29563E-04   -0.61922E-04  1376   0.800E-02    0.861E-02
DAV:   8    -0.982525026810E+03   -0.16004E-04   -0.69560E-05  1352   0.427E-02    0.369E-02
DAV:   9    -0.982525048425E+03   -0.21615E-04   -0.36270E-05  1176   0.264E-02    0.185E-02
DAV:  10    -0.982525046191E+03    0.22338E-05   -0.14588E-05   904   0.199E-02
   1 F= -.98252505E+03 E0= -.98252505E+03  d E =-.238467E-17
```

```
  FREE ENERGIE OF THE ION-ELECTRON SYSTEM (eV)
  ---------------------------------------------------
  free  energy   TOTEN  =      -982.52504619 eV

  energy  without entropy=     -982.52504619  energy(sigma->0) =     -982.52504619
 POSITION                                       TOTAL-FORCE (eV/Angst)
 -----------------------------------------------------------------------------------
     -0.00001      5.99131    -10.85473         0.045364      0.027502      0.773935
     -0.01926      4.23039     -5.01019         0.001213     -0.020471      0.012335
     -1.51538      6.88845     -5.01019        -0.017601      0.009242      0.011265
     -3.50895      7.37714     -3.39846         0.009774      0.001718     -0.008367
      1.53465      6.85510     -5.01019         0.015916      0.008980      0.009889
     -4.63432     11.24653     -3.39846        -0.004444      0.006089     -0.002000
     -1.35529      5.07506     -2.07453        -0.009084      0.014812     -0.010939
     -0.11586      7.62316     -2.07453         0.015514      0.002959     -0.012694
      2.95463      8.33724     -3.39846        -0.004429     -0.009838     -0.015145
      1.47115      5.27573     -2.07453        -0.008953     -0.021699     -0.011287
     -6.56524      0.49768    -11.85597         0.000424     -0.014918     -0.006911
     -7.59768      2.87269    -11.53850         0.009351     -0.022933      0.011583
     -6.66364      5.43683    -11.85597        -0.016605      0.012698     -0.006956
     -3.87761      0.97084    -11.53850         0.011006      0.012058      0.008947
     -1.97023     10.26241     -9.59497         0.000148     -0.004219      0.010697
     -4.09060      5.14343    -11.53850        -0.032761      0.003489      0.014485
     -2.33701      3.05247    -11.85597         0.012054     -0.005499     -0.001613
     -3.57139     12.59781     -8.18586         0.024185     -0.014943      0.001279
     -1.38672      7.86930     -7.93920         0.011846     -0.002101      0.009064
     -5.69326      5.56203     -9.59497        -0.005945      0.003309      0.011060
     -2.71377      2.14949     -9.59497         0.004480     -0.000720      0.011518
     -3.93570     -0.40485     -8.18586         0.001853      0.027016     -0.000983
     -2.86889     15.24022     -7.93920        -0.007989     -0.007550      0.006196
     -2.99073      8.88927     -5.31921         0.002793     -0.020487     -0.005165
     -3.66459     11.45780     -5.66266         0.002643      0.001607     -0.012266
     -0.78576     10.73264     -6.51735        -0.007741     -0.005801     -0.001079
     -5.87827      4.30113     -6.51735        -0.001519      0.009738     -0.002397
     -2.87017      5.78097     -8.18586        -0.026054     -0.013780      0.002264
     -0.93302      3.85139     -7.93920        -0.002545      0.011780      0.008770
     -3.71323      2.94016     -6.51735         0.009133     -0.003892     -0.001676
     -2.90182      0.08444     -5.66266        -0.003535      0.002635     -0.015811
     -6.37219      7.13238     -5.31921        -0.018828      0.007441     -0.007208
     -0.12608      9.30400     -3.98815        -0.005911      0.002650     -0.005952
     -0.00000     11.98263     -4.51865         0.000038      0.000308     -0.008859
     -2.25672     13.43113     -3.98815         0.003030      0.000845     -0.005391
     -3.81085      6.43169     -5.66266         0.000156     -0.003135     -0.013173
     -1.01435      1.95229     -5.31921         0.018189      0.013175     -0.004864
     -1.66314      9.57046     -2.06004        -0.032196     -0.011422      0.004975
     -2.27366     12.25792     -1.81568         0.009031     -0.024817      0.018648
     -4.45413     10.21840     -0.60833         0.052416      0.034754      0.126122
     -2.80583      4.22578     -3.98815         0.000805     -0.003730     -0.006191
     -1.25743     14.62902     -2.06004         0.000763      0.024831      0.001867
      0.89842      9.87593     -1.81568         0.004994      0.020087      0.013155
     -2.26807      2.76143     -2.06004         0.026090     -0.011955      0.001754
      1.37524     13.81402     -1.81568        -0.022759     -0.000030      0.015404
      3.75493      9.00735     -0.60833         0.318929      0.022466      0.238364
     -8.14138      7.40426    -10.14494        -0.025642     -0.009368     -0.014184
     -6.60202      9.83185    -11.36572        -0.024153      0.001916      0.018838
     -5.21362      7.34049    -11.36572         0.002041     -0.021732      0.019411
     -4.48943      7.73516     -0.60833        -0.016880      0.151264      0.185207
     -3.75025      9.78857    -11.36572         0.018046      0.019529      0.020233
     -2.34159      7.22116    -10.14494         0.022007     -0.016440     -0.003442
     -5.08292     12.33547    -10.14494         0.004944      0.027355     -0.006748
     -6.66265      8.27746     -8.25727        -0.006246     -0.018813     -0.020013
     -3.83716      8.06518     -8.25727         0.016686      0.005483     -0.017650
     -5.06607     10.61827     -8.25727        -0.012951      0.012565     -0.018230
    -10.36970      5.99567    -12.35045        -0.409027     -0.242978     -1.418662
     -2.95902      7.43622     -4.85975         0.004165      0.005487      0.001942
     -4.96044     11.69324     -4.85975        -0.009147      0.001519     -0.002115
      2.73084      7.83145     -4.85975         0.004173     -0.004737      0.007722
     -2.35191     10.40273    -11.06787        -0.015455      0.010368     -0.020839
     -5.38090      5.82243    -11.06787         0.024153      0.002687     -0.021485
     -2.64444      1.74878    -11.06787         0.001917     -0.005187     -0.023117
     -0.00000     11.98263     -6.07484         0.000399     -0.000238      0.001329
     -0.25159      9.11070     -2.46800         0.006200     -0.014362     -0.003863
     -2.36137     13.63647     -2.46800        -0.008212      0.016084     -0.005887
     -2.57567      4.21374     -2.46800         0.011086      0.001433     -0.005288
     -8.00693      7.62344     -8.63053         0.015934      0.013031      0.017636
     -2.59863      7.22800     -8.63053        -0.018582      0.007506      0.008176
     -4.96033     12.10946     -8.63053         0.002393     -0.020107      0.010582
      0.00000      5.99132     -3.63695         0.001202      0.001621      0.006890
     -2.27340      7.09223     -1.18714        -0.010847      0.013394      0.001422
      0.18328      3.47203     -1.18714        -0.014242     -0.003977     -0.001861
      2.09012      7.40968     -1.18714         0.037798      0.015470      0.009192
     -0.17388      8.52018    -10.04643        -0.010072      0.049269      0.016036
     -8.10026      4.87747    -10.04643         0.044544     -0.024250      0.012770
     -2.87855     10.13193     -7.43257        -0.002250      0.004778      0.008562
     -2.10312      4.57631    -10.04643        -0.035767     -0.023237     -0.004448
     -0.01947      8.45989     -6.17939         0.003891      0.006605      0.007253
     -3.04104     13.76084     -6.17939         0.004114     -0.006173      0.006792
     -5.35210      6.41390     -7.43257         0.006250     -0.000585      0.009122
     -2.14661      1.42811     -7.43257        -0.003122     -0.004406      0.009631
     -2.08290     10.92136     -3.97545        -0.001041      0.000380      0.005538
     -2.12813      4.74016     -6.17939        -0.008095      0.000240      0.006486
      1.96053     10.70941     -3.97545         0.002161     -0.004276      0.010125
     -5.06626      5.33014     -3.97545         0.001364      0.003056      0.008268
     -2.14841     10.79991     -0.01425         0.009984     -0.004119     -0.014520
      2.09847     10.71341     -0.01425         0.026605     -0.015898     -0.021991
      0.04994     14.43456     -0.01425        -0.008060      0.021587     -0.017937
     -5.18863      8.98697     -9.83262         0.002043      0.000370     -0.007707
     -5.18863      8.98696     -2.87988        -0.017547     -0.010360      0.084173
 -----------------------------------------------------------------------------------
    total drift:                                0.000545      0.000808     -0.001618
```

## Frequencies at the wave vectors that the supercell holds, in THz

Further known sources of error: the phonons' missing dipole–dipole term.
